# Thermal expansion and heat capacity: RbYbAu3, polymorph S24

The nominal charges in RbYbAu3 are Rb +1, Yb +2 and Au -1.

Thermal expansion and heat capacity of polymorph S24, from harmonic phonons in the learned potential
| At 300 K | Value | Error bar | The bar covers |
| --- | --- | --- | --- |
| Volume expansion, first order (10⁻⁶/K) | 71.5 | ±25.5 | supercell, mesh and strain; the two theories |
| Volume expansion, quasi-harmonic over volume (10⁻⁶/K) | 97.0 | ±26.8 | the two theories; the fit's range |
| Grüneisen parameter, αBV/Cv | 0.83 | ±0.30 | supercell, mesh and strain; the two theories |
| Cp (J/(K mol of atoms)) | 25.05 | ±0.31 | supercell, mesh and strain; the expansion's bar |
| Vibrational entropy (J/(K mol of atoms)) | 53.37 | ±0.01 | supercell, mesh and strain |
| Static bulk modulus (GPa) | 16.2 | ±0.1 | supercell, mesh and strain |
| Bulk modulus, quasi-harmonic over volume (GPa) | 11.9 | ±0.7 | the fit's range |
| Cp (J/(g K)) | 0.147 | ±0.002 | supercell, mesh and strain; the expansion's bar |
| Debye temperature of the hot limit, from the mean square frequency (K) | 157 | not calculated | nothing |

Linear expansion of S24 at 300 K, to first order (10⁻⁶/K)
| Run | Along a | Along b | Along c | Least principal value | Middle | Greatest |
| --- | --- | --- | --- | --- | --- | --- |
| Main | 3.9 | 3.9 | 63.7 | 3.9 | 3.9 | 63.7 |
| Repeated with other settings | 4.6 | 4.3 | 63.0 | 4.3 | 4.6 | 63.0 |

Against temperature
| T (K) | Volume expansion, first order (10⁻⁶/K) | Volume expansion, quasi-harmonic over volume (10⁻⁶/K) | Cp, first order (J/(g K)) | Bulk modulus, quasi-harmonic over volume (GPa) |
| --- | --- | --- | --- | --- |
| 100 | 66.0 | 70.2 | 0.132 | 14.6 |
| 200 | 70.6 | 83.8 | 0.144 | 13.3 |
| 300 | 71.5 | 97.0 | 0.147 | 11.9 |
| 400 | 71.9 | none | 0.149 | none |

Sources of the error bar on the first-order volume expansion of S24, added in quadrature
| Source | Arithmetic | Change (10⁻⁶/K) |
| --- | --- | --- |
| supercell, mesh and strain | 71.94 − 71.54 | 0.40 |
| the two theories | 97.02 − 71.54 | 25.48 |

Limits and warnings
No bar covers anharmonicity beyond the quasi-harmonic level or the functional's error.
In S24 66% of the rms force at 600 K isn't harmonic, so its values at that temperature and above are rough.
No separate long-range electric term is added to the phonons, so the splitting of longitudinal from transverse optical modes is missing at Γ and rough near it.
Values above room temperature assume that the phase survives. The electrons' heat capacity is left out.

Wall time and hardware
The relaxation and the phonons at rest, under strain and at each volume, with their tests, in the learned potential, for S24 (20 atoms in the cell): 45 s on one H100 and 20 CPU cores, both shared with up to five other calculations.


The route over volume fits a parabola to the phonons' free energy and entropy. On the same volumes, other polynomials give:
| T (K) | Fit | Volume expansion (10⁻⁶/K) | Bulk modulus (GPa) |
| --- | --- | --- | --- |
| 300 | Parabola, as above | 97.0 | 11.9 |
| 300 | Cubic | 78.2 | 14.2 |
| 300 | Quartic | 85.6 | 12.9 |
So these quasi-harmonic values hang on the fit's order, which no bar covers. The higher orders also follow the noise more, so they
  don't replace the parabola's.